# A shear to the peak of the stress for F1-1: Mg2SbP3O12

Its self-consistent runs. A gap that is reported also takes in k-points off these meshes
| Program | Functional | Cutoff (eV) | Cell | Å³/atom | k-points | Energy (eV) | Band edges on its mesh (eV) | Pressure (GPa) | Largest force (eV/Å) |
| --- | --- | --- | --- | --- | --- | --- | --- | --- | --- |
| Our DFT code | r2scan+rvv10 | 500 | Mg4Sb2P6O24 | 10.974 | 26 | −38913.99637 | 5.6134 8.8077 | 0.573 | 0.0007 |
| Our DFT code | r2scan+rvv10 | 500 | Mg4Sb2P6O24 | 11.083 | 26 | −38913.99064 | 5.4663 8.6303 | −0.300 | 0.0010 |
| Our DFT code | r2scan+rvv10 | 500 | Mg4Sb2P6O24 | 11.083 | 26 | −38913.97538 | 5.4593 8.6021 | −0.818 | 0.0013 |
| Our DFT code | r2scan+rvv10 | 500 | Mg4Sb2P6O24 | 11.083 | 26 | −38913.99489 | 5.4760 8.6632 | −0.079 | 0.0016 |
| Our DFT code | r2scan+rvv10 | 500 | Mg4Sb2P6O24 | 10.974 | 26 | −38913.98874 | 5.6143 8.8077 | 0.575 | 0.0015 |
| Our DFT code | r2scan+rvv10 | 500 | Mg4Sb2P6O24 | 10.974 | 26 | −38913.98803 | 5.6126 8.8097 | 0.594 | 0.0013 |
| Our DFT code | r2scan+rvv10 | 500 | Mg4Sb2P6O24 | 11.049 | 26 | −38914.00105 | 5.5144 8.6943 | −0.009 | 0.0006 |
| Our DFT code | r2scan+rvv10 | 500 | Mg4Sb2P6O24 | 11.048 | 26 | −38914.00104 | 5.5160 8.6959 | 0.005 | 0.0018 |
| Our DFT code | r2scan+rvv10 | 500 | Mg4Sb2P6O24 | 11.273 | 26 | −38913.79988 | 5.1904 8.4544 | −0.572 | 0.0018 |
| Our DFT code | r2scan+rvv10 | 500 | Mg4Sb2P6O24 | 11.229 | 26 | −38913.80472 | 5.2471 8.5351 | −0.065 | 0.0004 |
| Our DFT code | r2scan+rvv10 | 500 | Mg4Sb2P6O24 | 11.222 | 26 | −38913.80476 | 5.2556 8.5441 | −0.021 | 0.0007 |
| Our DFT code | r2scan+rvv10 | 500 | Mg4Sb2P6O24 | 11.218 | 26 | −38913.80476 | 5.2610 8.5494 | −0.001 | 0.0015 |
| Our DFT code | r2scan+rvv10 | 500 | Mg4Sb2P6O24 | 11.445 | 26 | −38913.27237 | 4.9537 8.4013 | 0.850 | 0.0055 |
| Our DFT code | r2scan+rvv10 | 500 | Mg4Sb2P6O24 | 11.638 | 26 | −38913.31093 | 4.7312 8.2144 | 0.303 | 0.0123 |
| Our DFT code | r2scan+rvv10 | 500 | Mg4Sb2P6O24 | 11.737 | 26 | −38913.31687 | 4.6206 8.1149 | 0.008 | 0.0104 |
| Our DFT code | r2scan+rvv10 | 500 | Mg4Sb2P6O24 | 12.264 | 26 | −38912.85371 | 4.0600 7.7045 | 0.211 | 0.0103 |
| Our DFT code | r2scan+rvv10 | 500 | Mg4Sb2P6O24 | 12.384 | 26 | −38912.86375 | 3.9503 7.6046 | −0.081 | 0.0019 |
| Our DFT code | r2scan+rvv10 | 500 | Mg4Sb2P6O24 | 12.371 | 26 | −38912.86403 | 3.9632 7.6200 | −0.028 | 0.0108 |
| Our DFT code | r2scan+rvv10 | 500 | Mg4Sb2P6O24 | 12.352 | 26 | −38912.86369 | 3.9795 7.6376 | 0.056 | 0.0098 |
| Our DFT code | r2scan+rvv10 | 500 | Mg4Sb2P6O24 | 12.363 | 26 | −38912.86414 | 3.9689 7.6270 | 0.016 | 0.0023 |
| Our DFT code | r2scan+rvv10 | 500 | Mg4Sb2P6O24 | 11.477 | 26 | −38913.57081 | 4.9314 8.3156 | −0.196 | 0.0075 |
| Our DFT code | r2scan+rvv10 | 500 | Mg4Sb2P6O24 | 11.429 | 26 | −38913.57239 | 4.9868 8.3631 | −0.064 | 0.0090 |
| Our DFT code | r2scan+rvv10 | 500 | Mg4Sb2P6O24 | 11.411 | 26 | −38913.57246 | 5.0091 8.3826 | 0.005 | 0.0051 |
| Our DFT code | r2scan+rvv10 | 500 | Mg4Sb2P6O24 | 12.050 | 26 | −38913.08238 | 4.2820 7.8732 | 0.106 | 0.0029 |
| Our DFT code | r2scan+rvv10 | 500 | Mg4Sb2P6O24 | 12.084 | 26 | −38913.08318 | 4.2484 7.8397 | −0.016 | 0.0048 |
| Our DFT code | r2scan+rvv10 | 500 | Mg4Sb2P6O24 | 11.314 | 26 | −38913.69559 | 5.1334 8.4635 | −0.045 | 0.0094 |
| Our DFT code | r2scan+rvv10 | 500 | Mg4Sb2P6O24 | 11.304 | 26 | −38913.69568 | 5.1465 8.4739 | −0.002 | 0.0028 |
| Our DFT code | r2scan+rvv10 | 500 | Mg4Sb2P6O24 | 11.574 | 26 | −38913.44348 | 4.8110 8.2451 | −0.028 | 0.0054 |
| Our DFT code | r2scan+rvv10 | 500 | Mg4Sb2P6O24 | 11.564 | 26 | −38913.44337 | 4.8213 8.2542 | −0.000 | 0.0020 |
